# HSE06 under pressure for F1-1: Ca3Sc2P4O16

Its self-consistent runs, the preliminary ones and those for corrections included. Energies and band edges depend on the cutoff and k-points, and different programs and functionals share no zero. A gap that is reported also takes in k-points off these meshes
| Program | Functional | Cutoff (eV) | Cell | Å³/atom | k-points | Energy (eV) | Band edges on its mesh (eV) | Pressure (GPa) | Largest force (eV/Å) |
| --- | --- | --- | --- | --- | --- | --- | --- | --- | --- |
| Our DFT code | r2scan+rvv10 | 500 | Ca6Sc4P8O32 | 12.621 | 38 | −43813.46250 | 4.8254 9.8416 | 0.201 | 0.0021 |
| Our DFT code | r2scan+rvv10 | 500 | Ca6Sc4P8O32 | 12.748 | 38 | −43813.44398 | 4.7188 9.7056 | −0.564 | 0.0010 |
| Our DFT code | r2scan+rvv10 | 500 | Ca6Sc4P8O32 | 12.748 | 38 | −43813.44106 | 4.7107 9.7007 | −0.660 | 0.0015 |
| Our DFT code | r2scan+rvv10 | 500 | Ca6Sc4P8O32 | 12.748 | 38 | −43813.44173 | 4.7200 9.7196 | −0.666 | 0.0007 |
| Our DFT code | r2scan+rvv10 | 500 | Ca6Sc4P8O32 | 12.621 | 38 | −43813.44224 | 4.8248 9.8457 | 0.142 | 0.0005 |
| Our DFT code | r2scan+rvv10 | 500 | Ca6Sc4P8O32 | 12.621 | 38 | −43813.44054 | 4.8216 9.8483 | 0.375 | 0.0015 |
| Our DFT code | r2scan+rvv10 | 500 | Ca6Sc4P8O32 | 12.621 | 38 | −43813.44882 | 4.8350 9.8542 | 0.145 | 0.0019 |
| Our DFT code | r2scan+rvv10 | 500 | Ca6Sc4P8O32 | 12.372 | 38 | −43813.38287 | 5.0516 10.1142 | 1.884 | 0.0018 |
| Our DFT code | r2scan+rvv10 | 500 | Ca6Sc4P8O32 | 12.876 | 38 | −43813.41537 | 4.6169 9.5787 | −1.347 | 0.0011 |
| Our DFT code | hse06 | 500 | Ca6Sc4P8O32 | 12.621 | 6 | −43719.67094 | 4.0496 10.5364 |  |  |
| Our DFT code | r2scan+rvv10 | 500 | Ca6Sc4P8O32 | 12.372 | 11 | −43813.38291 | 5.0466 10.1269 |  |  |
| Our DFT code | r2scan+rvv10 | 500 | Ca6Sc4P8O32 | 12.621 | 10 | −43813.46234 | 4.8247 9.8418 |  |  |
| Our DFT code | r2scan+rvv10 | 500 | Ca6Sc4P8O32 | 12.876 | 10 | −43813.41549 | 4.6151 9.5781 |  |  |
| Our DFT code | hse06 | 500 | Ca6Sc4P8O32 | 12.372 | 6 | −43719.42157 | 4.2760 10.8080 |  |  |
| Our DFT code | hse06 | 500 | Ca6Sc4P8O32 | 12.621 | 6 | −43719.66325 | 4.0521 10.5339 |  |  |
| Our DFT code | hse06 | 500 | Ca6Sc4P8O32 | 12.876 | 6 | −43719.77802 | 3.8430 10.2691 |  |  |
